# A pull to the peak of the stress for S1: Cs2SrRhCl7

Its self-consistent runs. A gap that is reported also takes in k-points off these meshes
| Program | Functional | Cutoff (eV) | Cell | Å³/atom | k-points | Energy (eV) | Band edges on its mesh (eV) | Pressure (GPa) | Largest force (eV/Å) |
| --- | --- | --- | --- | --- | --- | --- | --- | --- | --- |
| Our DFT code | r2scan+rvv10 | 500 | Cs4Sr2Rh2Cl14 | 29.615 | 11 | −57873.21612 | 3.4675 5.4866 | −0.162 | 0.0022 |
| Our DFT code | r2scan+rvv10 | 500 | Cs4Sr2Rh2Cl14 | 30.035 | 11 | −57873.20281 | 3.3175 5.3595 | −0.389 | 0.0003 |
| Our DFT code | r2scan+rvv10 | 500 | Cs4Sr2Rh2Cl14 | 29.656 | 11 | −57873.20883 | 3.4434 5.4665 | −0.227 | 0.0011 |
| Our DFT code | r2scan+rvv10 | 500 | Cs4Sr2Rh2Cl14 | 29.614 | 11 | −57873.21603 | 3.4544 5.4827 | −0.157 | 0.0014 |
| Our DFT code | r2scan+rvv10 | 500 | Cs4Sr2Rh2Cl14 | 29.436 | 11 | −57873.21776 | 3.5256 5.5399 | −0.041 | 0.0017 |
| Our DFT code | r2scan+rvv10 | 500 | Cs4Sr2Rh2Cl14 | 29.472 | 11 | −57873.21789 | 3.5132 5.5290 | −0.069 | 0.0005 |
| Our DFT code | r2scan+rvv10 | 500 | Cs4Sr2Rh2Cl14 | 29.395 | 11 | −57873.13766 | 3.5980 5.5640 | 0.002 | 0.0016 |
| Our DFT code | r2scan+rvv10 | 500 | Cs4Sr2Rh2Cl14 | 29.915 | 11 | −57873.15022 | 3.4176 5.4103 | −0.315 | 0.0004 |
| Our DFT code | r2scan+rvv10 | 500 | Cs4Sr2Rh2Cl14 | 29.888 | 11 | −57873.15031 | 3.4250 5.4167 | −0.303 | 0.0011 |
| Our DFT code | r2scan+rvv10 | 500 | Cs4Sr2Rh2Cl14 | 30.401 | 11 | −57872.95035 | 3.3263 5.2983 | −0.480 | 0.0022 |
| Our DFT code | r2scan+rvv10 | 500 | Cs4Sr2Rh2Cl14 | 30.521 | 11 | −57872.95114 | 3.2868 5.2656 | −0.533 | 0.0014 |
| Our DFT code | r2scan+rvv10 | 500 | Cs4Sr2Rh2Cl14 | 31.116 | 11 | −57872.67002 | 3.1585 5.1384 | −0.665 | 0.0012 |
| Our DFT code | r2scan+rvv10 | 500 | Cs4Sr2Rh2Cl14 | 31.182 | 11 | −57872.67042 | 3.1420 5.1237 | −0.682 | 0.0004 |
| Our DFT code | r2scan+rvv10 | 500 | Cs4Sr2Rh2Cl14 | 31.810 | 11 | −57872.33988 | 3.0084 4.9847 | −0.722 | 0.0013 |
| Our DFT code | r2scan+rvv10 | 500 | Cs4Sr2Rh2Cl14 | 31.896 | 11 | −57872.34003 | 2.9845 4.9627 | −0.733 | 0.0010 |
| Our DFT code | r2scan+rvv10 | 500 | Cs4Sr2Rh2Cl14 | 31.957 | 11 | −57872.33970 | 2.9677 4.9470 | −0.742 | 0.0019 |
| Our DFT code | r2scan+rvv10 | 500 | Cs4Sr2Rh2Cl14 | 32.708 | 11 | −57872.04868 | 2.7440 4.7307 | −0.185 | 0.0006 |
| Our DFT code | r2scan+rvv10 | 500 | Cs4Sr2Rh2Cl14 | 33.595 | 11 | −57872.07801 | 2.5060 4.4968 | −0.314 | 0.0009 |
| Our DFT code | r2scan+rvv10 | 500 | Cs4Sr2Rh2Cl14 | 33.665 | 11 | −57872.08605 | 2.4573 4.4706 | −0.313 | 0.0005 |
| Our DFT code | r2scan+rvv10 | 500 | Cs4Sr2Rh2Cl14 | 33.810 | 11 | −57872.08749 | 2.4039 4.4299 | −0.335 | 0.0009 |
| Our DFT code | r2scan+rvv10 | 500 | Cs4Sr2Rh2Cl14 | 33.831 | 11 | −57872.08753 | 2.3971 4.4244 | −0.341 | 0.0019 |
| Our DFT code | r2scan+rvv10 | 500 | Cs4Sr2Rh2Cl14 | 31.572 | 11 | −57872.50864 | 3.0563 5.0397 | −0.751 | 0.0019 |
| Our DFT code | r2scan+rvv10 | 500 | Cs4Sr2Rh2Cl14 | 31.538 | 11 | −57872.50905 | 3.0655 5.0486 | −0.738 | 0.0009 |
| Our DFT code | r2scan+rvv10 | 500 | Cs4Sr2Rh2Cl14 | 32.336 | 11 | −57872.17857 | 2.8647 4.8490 | −0.543 | 0.0019 |
| Our DFT code | r2scan+rvv10 | 500 | Cs4Sr2Rh2Cl14 | 32.701 | 11 | −57872.18512 | 2.7521 4.7418 | −0.519 | 0.0010 |
| Our DFT code | r2scan+rvv10 | 500 | Cs4Sr2Rh2Cl14 | 32.901 | 11 | −57872.18606 | 2.6865 4.6853 | −0.537 | 0.0006 |
| Our DFT code | r2scan+rvv10 | 500 | Cs4Sr2Rh2Cl14 | 32.917 | 11 | −57872.18629 | 2.6783 4.6798 | −0.540 | 0.0009 |
| Our DFT code | r2scan+rvv10 | 500 | Cs4Sr2Rh2Cl14 | 32.164 | 11 | −57872.25684 | 2.9144 4.8985 | −0.671 | 0.0010 |
| Our DFT code | r2scan+rvv10 | 500 | Cs4Sr2Rh2Cl14 | 32.297 | 11 | −57872.25714 | 2.8734 4.8596 | −0.672 | 0.0013 |
| Our DFT code | r2scan+rvv10 | 500 | Cs4Sr2Rh2Cl14 | 32.358 | 11 | −57872.25710 | 2.8539 4.8421 | −0.678 | 0.0015 |
